# Phonons of Ag in DFT: Rb3Li2Tl2Ag2Sb9O27

Calculated with VASP (r²SCAN+rVV10) and phonopy.

## The displacements

| Run | Atom | Displacement (Å) | Energy above the undisplaced cell (meV) | Restoring force over displacement (eV/Å²) | Electronic steps |
| --- | --- | --- | --- | --- | --- |
| 1 | Ag 1 | 0.0000 0.0141 0.0141 | 1.07 | 5.448 | 11 |
| 2 | Ag 1 | 0.0000 −0.0141 −0.0141 | 1.09 | 5.429 | 11 |

## The run that the report quotes

```
DAV:   5    -0.506518916862E+03    0.71789E-04   -0.92068E-04 15246   0.252E-01    0.504E-02
DAV:   6    -0.506518995706E+03   -0.78843E-04   -0.14455E-04 16720   0.673E-02    0.209E-02
DAV:   7    -0.506518994633E+03    0.10726E-05   -0.10613E-05 13422   0.207E-02    0.638E-03
DAV:   8    -0.506518987797E+03    0.68365E-05   -0.18038E-06  6352   0.123E-02    0.143E-03
DAV:   9    -0.506518985606E+03    0.21904E-05   -0.56695E-07  5682   0.570E-03    0.867E-04
DAV:  10    -0.506518986662E+03   -0.10558E-05   -0.45409E-07  5682   0.460E-03    0.606E-04
DAV:  11    -0.506518987459E+03   -0.79752E-06   -0.24697E-07  5642   0.403E-03
   1 F= -.50651899E+03 E0= -.50649534E+03  d E =-.472980E-01
```

```
  FREE ENERGIE OF THE ION-ELECTRON SYSTEM (eV)
  ---------------------------------------------------
  free  energy   TOTEN  =      -506.51898746 eV

  energy  without entropy=     -506.47168944  energy(sigma->0) =     -506.49533845
 POSITION                                       TOTAL-FORCE (eV/Angst)
 -----------------------------------------------------------------------------------
      2.03822      2.05236      2.05236        -0.000000     -0.077048     -0.077048
      2.03822      4.07644      4.07644        -0.000000      0.022464      0.022464
      2.03822      6.11466      6.11466        -0.000000      0.020623      0.020623
      4.07644      2.03822      4.07644         0.011998     -0.001793      0.010009
      4.07644      4.07644      6.11466         0.000265      0.000328      0.000814
      4.07644      6.11466      8.15288        -0.011431      0.009611     -0.001098
      6.11466      2.03822      6.11466         0.011431     -0.001098      0.009611
      6.11466      4.07644      8.15288        -0.011998      0.010009     -0.001793
      6.11466      6.11466     10.19110        -0.000265      0.000814      0.000328
      4.07644      4.07644      2.03822         0.011998      0.010009     -0.001793
      4.07644      6.11466      4.07644         0.000265      0.000814      0.000328
      4.07644      8.15288      6.11466        -0.011431     -0.001098      0.009611
      6.11466      4.07644      4.07644         0.000639      0.000602      0.000602
      6.11466      6.11466      6.11466         0.000481      0.000504      0.000504
      6.11466      8.15288      8.15288         0.000282     -0.000567     -0.000567
      8.15288      4.07644      6.11466        -0.000000     -0.001620     -0.002280
      8.15288      6.11466      8.15288        -0.000000      0.001363     -0.001057
      8.15288      8.15288     10.19110        -0.000000      0.000024      0.000712
      6.11466      6.11466      2.03822         0.011431      0.009611     -0.001098
      6.11466      8.15288      4.07644        -0.011998     -0.001793      0.010009
      6.11466     10.19110      6.11466        -0.000265      0.000328      0.000814
      8.15288      6.11466      4.07644        -0.000000     -0.002280     -0.001620
      8.15288      8.15288      6.11466        -0.000000     -0.001057      0.001363
      8.15288     10.19110      8.15288        -0.000000      0.000712      0.000024
     10.19110      6.11466      6.11466        -0.000481      0.000504      0.000504
     10.19110      8.15288      8.15288        -0.000282     -0.000567     -0.000567
     10.19110     10.19110     10.19110        -0.000639      0.000602      0.000602
 -----------------------------------------------------------------------------------
    total drift:                                0.000079     -0.000452     -0.000452
```

## Frequencies at the wave vectors that the supercell holds, in THz

(−0.333, −0.333, −0.333): 1.95 1.95 4.61

(0.333, −0.333, −0.333): 2.80 4.25 4.37

(0.000, −0.333, −0.333): 2.96 2.96 4.56
